# Phonons of BaZrO3 in DFT: Ba12Zr2Ti2Si3Ge3Pb2O36

Calculated with VASP (r²SCAN+rVV10) and phonopy.

## The displacements

| Run | Atom | Displacement (Å) | Energy above the undisplaced cell (meV) | Restoring force over displacement (eV/Å²) | Electronic steps |
| --- | --- | --- | --- | --- | --- |
| 1 | O 1 | 0.0141 0.0141 0.0000 | 3.08 | 12.530 | 11 |
| 2 | Zr 49 | 0.0141 0.0141 0.0000 | 4.69 | 21.803 | 11 |
| 3 | Ba 65 | 0.0141 0.0141 0.0000 | 1.46 | 5.777 | 11 |
| 4 | O 1 | −0.0141 −0.0141 0.0000 | 3.08 | 12.532 | 11 |
| 5 | Zr 49 | −0.0141 −0.0141 0.0000 | 4.69 | 21.805 | 11 |
| 6 | Ba 65 | −0.0141 −0.0141 0.0000 | 1.46 | 5.777 | 11 |

## The run that the report quotes

```
DAV:   5    -0.139749343150E+04    0.18858E-01   -0.77115E-02  5832   0.782E-01    0.154E-01
DAV:   6    -0.139749474120E+04   -0.13097E-02   -0.17693E-02  6440   0.313E-01    0.227E-01
DAV:   7    -0.139749372426E+04    0.10169E-02   -0.27558E-03  5984   0.165E-01    0.472E-02
DAV:   8    -0.139749369778E+04    0.26478E-04   -0.33097E-04  6648   0.493E-02    0.167E-02
DAV:   9    -0.139749368523E+04    0.12552E-04   -0.40012E-05  5056   0.168E-02    0.515E-03
DAV:  10    -0.139749367551E+04    0.97189E-05   -0.28523E-06  3056   0.791E-03    0.408E-03
DAV:  11    -0.139749367348E+04    0.20301E-05   -0.11971E-06  3024   0.712E-03
   1 F= -.13974937E+04 E0= -.13974937E+04  d E =-.903320E-12
```

```
  FREE ENERGIE OF THE ION-ELECTRON SYSTEM (eV)
  ---------------------------------------------------
  free  energy   TOTEN  =     -1397.49367348 eV

  energy  without entropy=    -1397.49367348  energy(sigma->0) =    -1397.49367348
 POSITION                                       TOTAL-FORCE (eV/Angst)
 -----------------------------------------------------------------------------------
     16.77952      2.09744      0.00000        -0.023348     -0.047144     -0.000000
      4.19488      2.09744      0.00000         0.013644      0.019388     -0.000000
      8.38976      2.09744      0.00000         0.001593      0.018783     -0.000000
     12.58464      2.09744      0.00000         0.004931     -0.019340     -0.000000
     16.77952      6.29232      0.00000         0.001579      0.018820     -0.000000
     20.97440      6.29232      0.00000         0.013749      0.019339     -0.000000
      8.38976      6.29232      0.00000        -0.022521     -0.056193      0.000000
     12.58464      6.29232      0.00000         0.004938     -0.019310      0.000000
      8.38976      2.09744     -4.19488        -0.001933      0.000088      0.004416
     12.58464      2.09744     -4.19488         0.001836     -0.000000      0.003805
      8.38976      2.09744      4.19488        -0.001933      0.000088     -0.004416
     12.58464      2.09744      4.19488         0.001836     -0.000000     -0.003805
     16.77952      6.29232      4.19488        -0.001960     -0.000045      0.004345
     12.58464      6.29232     -4.19488         0.001869     -0.000009     -0.003851
     16.77952      6.29232     -4.19488        -0.001960     -0.000045     -0.004345
     12.58464      6.29232      4.19488         0.001869     -0.000009      0.003851
      8.38976      0.00000     -6.29232        -0.022966     -0.022966     -0.000820
      4.19488      0.00000      2.09744         0.009285     -0.001923      0.019337
      8.38976      0.00000      2.09744         0.001586      0.001586     -0.000012
     12.58464      0.00000      2.09744         0.009351     -0.001967     -0.019357
     16.77952      4.19488      2.09744        -0.001923      0.009285      0.019337
     12.58464      4.19488     -6.29232         0.005675      0.005675     -0.000028
      8.38976      4.19488      2.09744        -0.001967      0.009351     -0.019357
     12.58464      4.19488      2.09744        -0.001978     -0.001978      0.000030
      8.38976      0.00000     -2.09744         0.001586      0.001586      0.000012
     12.58464      0.00000     -2.09744         0.009351     -0.001967      0.019357
      8.38976      0.00000      6.29232        -0.022966     -0.022966      0.000820
      4.19488      0.00000     -2.09744         0.009285     -0.001923     -0.019337
      8.38976      4.19488     -2.09744        -0.001967      0.009351      0.019357
     12.58464      4.19488     -2.09744        -0.001978     -0.001978     -0.000030
     16.77952      4.19488     -2.09744        -0.001923      0.009285     -0.019337
     12.58464      4.19488      6.29232         0.005675      0.005675      0.000028
      2.09744      0.00000      0.00000        -0.047144     -0.023348      0.000000
      6.29232      0.00000      0.00000         0.018820      0.001579     -0.000000
     10.48720      0.00000      0.00000         0.018783      0.001593     -0.000000
     14.68208      0.00000      0.00000        -0.056193     -0.022521      0.000000
     18.87696      4.19488      0.00000         0.019388      0.013644     -0.000000
      6.29232      4.19488      0.00000         0.019339      0.013749     -0.000000
     10.48720      4.19488      0.00000        -0.019340      0.004931     -0.000000
     14.68208      4.19488      0.00000        -0.019310      0.004938      0.000000
     10.48720      0.00000     -4.19488         0.000088     -0.001933      0.004416
      6.29232      0.00000      4.19488        -0.000045     -0.001960      0.004345
     10.48720      0.00000      4.19488         0.000088     -0.001933     -0.004416
      6.29232      0.00000     -4.19488        -0.000045     -0.001960     -0.004345
     10.48720      4.19488     -4.19488        -0.000000      0.001836      0.003805
     14.68208      4.19488     -4.19488        -0.000009      0.001869     -0.003851
     10.48720      4.19488      4.19488        -0.000000      0.001836     -0.003805
     14.68208      4.19488      4.19488        -0.000009      0.001869      0.003851
      8.37562      8.37562      0.00000         0.308367      0.308367     -0.000000
      4.19488      0.00000      0.00000        -0.082715      0.003203      0.000000
      8.38976      0.00000      0.00000        -0.014505     -0.014505     -0.000000
     12.58464      0.00000      0.00000        -0.083128      0.003360      0.000000
     16.77952      4.19488      0.00000         0.003203     -0.082715     -0.000000
      4.19488      4.19488      0.00000        -0.027171     -0.027171     -0.000000
      8.38976      4.19488      0.00000         0.003360     -0.083128      0.000000
     12.58464      4.19488      0.00000         0.021057      0.021057     -0.000000
      8.38976      0.00000     -4.19488         0.003285      0.003285     -0.000405
      4.19488      0.00000      4.19488        -0.003061      0.003559     -0.024127
      8.38976      0.00000      4.19488         0.003285      0.003285      0.000405
      4.19488      0.00000     -4.19488        -0.003061      0.003559      0.024127
      8.38976      4.19488     -4.19488         0.003559     -0.003061     -0.024127
     12.58464      4.19488     -4.19488        -0.003589     -0.003589      0.000047
      8.38976      4.19488      4.19488         0.003559     -0.003061      0.024127
     12.58464      4.19488      4.19488        -0.003589     -0.003589     -0.000047
     10.48720      2.09744     -6.29232        -0.023141     -0.023141     -0.038918
      6.29232      2.09744      2.09744        -0.005202     -0.005225      0.000018
     10.48720      2.09744      2.09744        -0.000329     -0.000329      0.004891
     14.68208      2.09744      2.09744         0.016092      0.015871     -0.000061
     18.87696      6.29232      2.09744        -0.005225     -0.005202      0.000018
     14.68208      6.29232     -6.29232        -0.023526     -0.023526      0.039721
     10.48720      6.29232      2.09744         0.015871      0.016092     -0.000061
     14.68208      6.29232      2.09744        -0.000331     -0.000331     -0.004885
     10.48720      2.09744     -2.09744        -0.000329     -0.000329     -0.004891
     14.68208      2.09744     -2.09744         0.016092      0.015871      0.000061
     10.48720      2.09744      6.29232        -0.023141     -0.023141      0.038918
      6.29232      2.09744     -2.09744        -0.005202     -0.005225     -0.000018
     10.48720      6.29232     -2.09744         0.015871      0.016092      0.000061
     14.68208      6.29232     -2.09744        -0.000331     -0.000331      0.004885
     18.87696      6.29232     -2.09744        -0.005225     -0.005202     -0.000018
     14.68208      6.29232      6.29232        -0.023526     -0.023526     -0.039721
 -----------------------------------------------------------------------------------
    total drift:                                0.001933      0.001931      0.000000
```

## Frequencies at the wave vectors that the supercell holds, in THz

(0.500, 0.500, 0.500): 0.91i 0.91i 0.91i 3.10 3.10 3.10 9.20 9.20 9.20 11.00 11.00 11.00 16.38 16.38 24.29

(0.500, 0.500, 0.000): 2.21 2.53 2.58 2.58 4.34 6.29 6.29 8.32 8.32 10.47 10.47 12.25 14.34 16.68 23.37

(−0.250, −0.250, 0.250): 2.53 2.53 2.75 4.40 4.40 4.40 6.82 7.53 7.53 9.44 9.44 12.08 15.89 15.89 22.92

(0.000, 0.000, 0.500): 2.55 2.55 3.67 3.67 4.05 6.27 6.27 6.75 7.03 7.95 7.95 13.05 14.82 14.82 21.85
